# Local structure and the atoms' vibrations: PoGeO3, polymorph S4

The nominal charges in PoGeO3 are Po +2, Ge +4 and O -2.

Local structure and the atoms' vibrations of polymorph S4: near contacts, from PET-MAD's harmonic phonons
| Pair | Contacts in the primitive cell | Mean length (Å) | Static variance (Å²) | Thermal σ² at 20 K (Å²) | At 300 K | Range of lengths (Å) | Range of σ² at 300 K |
| --- | --- | --- | --- | --- | --- | --- | --- |
| Ge–O | 24 | 1.753 | 0.0004 | 0.0018 | 0.0020 | 1.711 to 1.789 | 0.0018 to 0.0023 |
| Po–O | 12 | 2.196 | 0.0092 | 0.0028 | 0.0054 | 2.053 to 2.305 | 0.0025 to 0.0081 |

The atoms' vibrations in S4, where β is the reduced partition function ratio for a nominal isotope one unit heavier than the element's mean mass
| Element | Kinetic energy at 300 K (meV) | Mean force constant (N/m) | 1000 ln β per mass unit at 300 K | At 600 K |
| --- | --- | --- | --- | --- |
| O | 54.81 | 239 | 36.49 | 10.24 |
| Ge | 47.38 | 560 | 4.52 | 1.23 |
| Po | 39.86 | 185 | not calculated | not calculated |

Limits and warnings
The motion is harmonic, so the peaks are symmetric. These values have no error bar of their own. In a shaken cell the potential's harmonic forces are 0.97 times r²SCAN+rVV10's, and σ² goes as the inverse square root of that ratio when cold and as its inverse when hot.
For these phonons DFT's structure of S4 was relaxed afresh in PET-MAD, which changed it by −0.7% in volume and up to 0.30 Å in an atom's place. The phonons are those of the result, which can differ from the search's structure too.
With the force constants interpolated between the supercell's own wave vectors, S4 has imaginary modes down to 0.22i THz, which are left out of any sum that meets them. At q = (−1/30, −1/15, 4/15) in the conventional cell's reciprocal axes, interpolation gives 0.22i THz, and a supercell that holds that wave vector gives 0.39 THz. So that mode is an artefact of the interpolation.
No separate long-range electric term is added to the phonons, so the splitting of longitudinal from transverse optical modes is missing at Γ and rough near it.
No neutron scattering length is tabulated for Po in pymatgen, so no G(r) is given for neutrons.

Potential
The potential here is PET-MAD (pet-mad-s v1.6.0), an open one that learned r²SCAN and covers these elements. It has no spin–orbit coupling, and no bar covers that. Po is given a mass of 208.98, and the heat and damage of radioactive decay are left out.

Wall time and hardware
The phonons and the pair distributions, in PET-MAD, for S4 (30 atoms in the cell): 198 s on 60 CPU cores, of which the potential used 32.
